# Phonons of La4Mo2O13 in DFT: La4Pr3Mo4O24

Calculated with VASP (r²SCAN+rVV10) and phonopy.

## The displacements

| Run | Atom | Displacement (Å) | Energy above the undisplaced cell (meV) | Restoring force over displacement (eV/Å²) | Electronic steps |
| --- | --- | --- | --- | --- | --- |
| 1 | O 1 | 0.0200 −0.0000 −0.0001 | 2.71 | 12.901 | 23 |
| 2 | O 1 | 0.0002 0.0200 −0.0000 | 2.67 | 12.524 | 22 |
| 3 | O 1 | −0.0090 0.0094 0.0152 | 2.04 | 10.296 | 5 |
| 4 | O 5 | 0.0200 −0.0000 −0.0001 | 2.39 | 10.698 | 20 |
| 5 | O 5 | 0.0002 0.0200 −0.0000 | 1.95 | 10.828 | 29 |
| 6 | O 5 | −0.0090 0.0094 0.0152 | 2.48 | 9.899 | 40 |
| 7 | O 9 | 0.0200 −0.0000 −0.0001 | 1.49 | 8.639 | 27 |
| 8 | O 9 | 0.0002 0.0200 −0.0000 | 1.87 | 8.624 | 20 |
| 9 | O 9 | −0.0090 0.0094 0.0152 | 2.72 | 12.197 | 5 |
| 10 | O 13 | 0.0200 −0.0000 −0.0001 | 2.31 | 11.996 | 42 |
| 11 | O 13 | 0.0002 0.0200 −0.0000 | 2.49 | 11.855 | 21 |
| 12 | O 13 | −0.0090 0.0094 0.0152 | 2.14 | 10.304 | 31 |
| 13 | O 17 | 0.0200 −0.0000 −0.0001 | 2.46 | 12.727 | 19 |
| 14 | O 17 | 0.0002 0.0200 −0.0000 | 2.71 | 13.137 | 18 |
| 15 | O 17 | −0.0090 0.0094 0.0152 | 2.20 | 10.287 | 41 |
| 16 | O 21 | 0.0200 −0.0000 −0.0001 | 0.48 | 9.203 | 191 |
| 17 | O 21 | 0.0002 0.0200 −0.0000 | 1.62 | 9.529 | 32 |
| 18 | O 21 | −0.0090 0.0094 0.0152 | 1.60 | 9.685 | 28 |
| 19 | O 25 | 0.0200 −0.0000 −0.0001 | 2.33 | 13.303 | 30 |
| 20 | O 25 | 0.0002 0.0200 −0.0000 | 2.39 | 13.296 | 5 |
| 21 | O 25 | −0.0090 0.0094 0.0152 | 1.96 | 9.863 | 54 |
| 22 | O 29 | 0.0200 −0.0000 −0.0001 | 2.44 | 11.522 | 149 |
| 23 | O 29 | 0.0002 0.0200 −0.0000 | 3.62 | 19.193 | 29 |
| 24 | O 29 | −0.0090 0.0094 0.0152 | 4.75 | 25.135 | 40 |
| 25 | O 33 | 0.0200 −0.0000 −0.0001 | 4.01 | 19.673 | 40 |
| 26 | O 33 | 0.0002 0.0200 −0.0000 | 2.74 | 12.331 | 25 |
| 27 | O 33 | −0.0090 0.0094 0.0152 | 1.62 | 7.152 | 18 |
| 28 | O 37 | 0.0200 −0.0000 −0.0001 | 2.44 | 12.053 | 5 |
| 29 | O 37 | 0.0002 0.0200 −0.0000 | 2.60 | 12.619 | 23 |
| 30 | O 37 | −0.0090 0.0094 0.0152 | 2.51 | 12.815 | 50 |
| 31 | O 41 | 0.0200 −0.0000 −0.0001 | 2.63 | 11.814 | 18 |
| 32 | O 41 | 0.0002 0.0200 −0.0000 | 2.77 | 14.176 | 25 |
| 33 | O 41 | −0.0090 0.0094 0.0152 | 5.90 | 31.146 | 20 |
| 34 | O 45 | 0.0200 −0.0000 −0.0001 | 3.93 | 20.232 | 23 |
| 35 | O 45 | 0.0002 0.0200 −0.0000 | 2.42 | 11.640 | 37 |
| 36 | O 45 | −0.0090 0.0094 0.0152 | 1.57 | 8.083 | 40 |
| 37 | O 49 | 0.0200 −0.0000 −0.0001 | 2.00 | 10.890 | 31 |
| 38 | O 49 | 0.0002 0.0200 −0.0000 | 3.62 | 17.861 | 22 |
| 39 | O 49 | −0.0090 0.0094 0.0152 | 1.65 | 8.436 | 28 |
| 40 | Mo 53 | 0.0200 −0.0000 −0.0001 | 9.50 | 47.499 | 21 |
| 41 | Mo 53 | 0.0002 0.0200 −0.0000 | 8.55 | 45.237 | 29 |
| 42 | Mo 53 | −0.0090 0.0094 0.0152 | 7.92 | 39.939 | 22 |
| 43 | Mo 57 | 0.0200 −0.0000 −0.0001 | 9.05 | 46.018 | 55 |
| 44 | Mo 57 | 0.0002 0.0200 −0.0000 | 8.96 | 45.647 | 26 |
| 45 | Mo 57 | −0.0090 0.0094 0.0152 | 9.93 | 49.432 | 19 |
| 46 | La 61 | 0.0200 −0.0000 −0.0001 | 1.97 | 9.812 | 17 |
| 47 | La 61 | 0.0002 0.0200 −0.0000 | 1.97 | 9.979 | 41 |
| 48 | La 61 | −0.0090 0.0094 0.0152 | 3.03 | 14.051 | 20 |
| 49 | La 65 | 0.0200 −0.0000 −0.0001 | 1.91 | 9.360 | 25 |
| 50 | La 65 | 0.0002 0.0200 −0.0000 | 1.81 | 9.533 | 20 |
| 51 | La 65 | −0.0090 0.0094 0.0152 | 2.89 | 15.092 | 18 |
| 52 | La 69 | 0.0200 −0.0000 −0.0001 | 2.56 | 13.060 | 45 |
| 53 | La 69 | 0.0002 0.0200 −0.0000 | 2.67 | 12.913 | 22 |
| 54 | La 69 | −0.0090 0.0094 0.0152 | 2.30 | 12.000 | 31 |
| 55 | La 73 | 0.0200 −0.0000 −0.0001 | 2.71 | 13.290 | 78 |
| 56 | La 73 | 0.0002 0.0200 −0.0000 | 2.62 | 12.891 | 27 |
| 57 | La 73 | −0.0090 0.0094 0.0152 | 2.60 | 14.322 | 31 |
| 58 | O 1 | −0.0200 0.0000 0.0001 | 2.41 | 12.525 | 74 |
| 59 | O 1 | −0.0002 −0.0200 0.0000 | 2.29 | 12.146 | 26 |
| 60 | O 1 | 0.0090 −0.0094 −0.0152 | 2.12 | 10.312 | 18 |
| 61 | O 5 | −0.0200 0.0000 0.0001 | 1.94 | 10.792 | 25 |
| 62 | O 5 | −0.0002 −0.0200 0.0000 | 2.04 | 10.950 | 23 |
| 63 | O 5 | 0.0090 −0.0094 −0.0152 | 1.57 | 10.169 | 40 |
| 64 | O 9 | −0.0200 0.0000 0.0001 | 1.93 | 8.785 | 83 |
| 65 | O 9 | −0.0002 −0.0200 0.0000 | 1.50 | 8.462 | 18 |
| 66 | O 9 | 0.0090 −0.0094 −0.0152 | 2.29 | 12.718 | 19 |
| 67 | O 13 | −0.0200 0.0000 0.0001 | 2.50 | 11.885 | 34 |
| 68 | O 13 | −0.0002 −0.0200 0.0000 | 2.17 | 11.968 | 32 |
| 69 | O 13 | 0.0090 −0.0094 −0.0152 | 1.99 | 10.493 | 32 |
| 70 | O 17 | −0.0200 0.0000 0.0001 | 2.51 | 12.495 | 35 |
| 71 | O 17 | −0.0002 −0.0200 0.0000 | 2.55 | 12.936 | 5 |
| 72 | O 17 | 0.0090 −0.0094 −0.0152 | 1.94 | 10.407 | 57 |
| 73 | O 21 | −0.0200 0.0000 0.0001 | 1.32 | 9.355 | 54 |
| 74 | O 21 | −0.0002 −0.0200 0.0000 | 2.23 | 9.679 | 21 |
| 75 | O 21 | 0.0090 −0.0094 −0.0152 | 2.44 | 10.309 | 27 |
| 76 | O 25 | −0.0200 0.0000 0.0001 | 3.08 | 13.505 | 25 |
| 77 | O 25 | −0.0002 −0.0200 0.0000 | 2.91 | 13.522 | 76 |
| 78 | O 25 | 0.0090 −0.0094 −0.0152 | 2.08 | 10.201 | 22 |
| 79 | O 29 | −0.0200 0.0000 0.0001 | 1.88 | 11.296 | 50 |
| 80 | O 29 | −0.0002 −0.0200 0.0000 | 3.79 | 18.346 | 45 |
| 81 | O 29 | 0.0090 −0.0094 −0.0152 | 4.94 | 23.224 | 89 |
| 82 | O 33 | −0.0200 0.0000 0.0001 | 3.93 | 20.776 | 45 |
| 83 | O 33 | −0.0002 −0.0200 0.0000 | 2.07 | 12.409 | 28 |
| 84 | O 33 | 0.0090 −0.0094 −0.0152 | 1.18 | 6.981 | 31 |
| 85 | O 37 | −0.0200 0.0000 0.0001 | 2.44 | 12.154 | 46 |
| 86 | O 37 | −0.0002 −0.0200 0.0000 | 2.46 | 12.732 | 20 |
| 87 | O 37 | 0.0090 −0.0094 −0.0152 | 2.70 | 13.066 | 32 |
| 88 | O 41 | −0.0200 0.0000 0.0001 | 2.18 | 11.962 | 24 |
| 89 | O 41 | −0.0002 −0.0200 0.0000 | 2.71 | 13.875 | 38 |
| 90 | O 41 | 0.0090 −0.0094 −0.0152 | 5.97 | 28.122 | 23 |
| 91 | O 45 | −0.0200 0.0000 0.0001 | 3.78 | 19.169 | 46 |
| 92 | O 45 | −0.0002 −0.0200 0.0000 | 2.12 | 11.736 | 32 |
| 93 | O 45 | 0.0090 −0.0094 −0.0152 | 1.50 | 7.802 | 40 |
| 94 | O 49 | −0.0200 0.0000 0.0001 | 2.36 | 10.819 | 19 |
| 95 | O 49 | −0.0002 −0.0200 0.0000 | 3.17 | 17.121 | 27 |
| 96 | O 49 | 0.0090 −0.0094 −0.0152 | 1.45 | 8.183 | 29 |
| 97 | Mo 53 | −0.0200 0.0000 0.0001 | 9.32 | 46.497 | 19 |
| 98 | Mo 53 | −0.0002 −0.0200 0.0000 | 9.67 | 45.760 | 21 |
| 99 | Mo 53 | 0.0090 −0.0094 −0.0152 | 8.68 | 43.191 | 26 |
| 100 | Mo 57 | −0.0200 0.0000 0.0001 | 9.46 | 47.102 | 32 |
| 101 | Mo 57 | −0.0002 −0.0200 0.0000 | 9.42 | 46.624 | 22 |
| 102 | Mo 57 | 0.0090 −0.0094 −0.0152 | 10.21 | 51.028 | 23 |
| 103 | La 61 | −0.0200 0.0000 0.0001 | 2.02 | 9.898 | 90 |
| 104 | La 61 | −0.0002 −0.0200 0.0000 | 2.05 | 10.053 | 24 |
| 105 | La 61 | 0.0090 −0.0094 −0.0152 | 2.63 | 14.226 | 5 |
| 106 | La 65 | −0.0200 0.0000 0.0001 | 1.50 | 9.174 | 51 |
| 107 | La 65 | −0.0002 −0.0200 0.0000 | 2.06 | 9.579 | 46 |
| 108 | La 65 | 0.0090 −0.0094 −0.0152 | 2.85 | 14.670 | 23 |
| 109 | La 69 | −0.0200 0.0000 0.0001 | 2.62 | 12.921 | 24 |
| 110 | La 69 | −0.0002 −0.0200 0.0000 | 2.58 | 13.278 | 34 |
| 111 | La 69 | 0.0090 −0.0094 −0.0152 | 2.31 | 11.758 | 35 |
| 112 | La 73 | −0.0200 0.0000 0.0001 | 2.57 | 13.343 | 26 |
| 113 | La 73 | −0.0002 −0.0200 0.0000 | 2.61 | 13.355 | 38 |
| 114 | La 73 | 0.0090 −0.0094 −0.0152 | 2.90 | 13.904 | 23 |

## The run that the report quotes

```
DAV:  15    -0.121089101085E+04   -0.22532E-04   -0.14027E-04  1152   0.867E-02    0.642E-02
DAV:  16    -0.121089102266E+04   -0.11810E-04   -0.67045E-05  1080   0.653E-02    0.685E-02
DAV:  17    -0.121089100910E+04    0.13562E-04   -0.55780E-05  1032   0.640E-02    0.708E-02
DAV:  18    -0.121089100030E+04    0.87997E-05   -0.12936E-04  1288   0.664E-02    0.604E-02
DAV:  19    -0.121089099435E+04    0.59499E-05   -0.42744E-05  1184   0.624E-02    0.428E-02
DAV:  20    -0.121089098669E+04    0.76605E-05   -0.17585E-05   808   0.353E-02    0.386E-02
DAV:  21    -0.121089098458E+04    0.21007E-05   -0.19556E-05   808   0.359E-02
   1 F= -.12108910E+04 E0= -.12108910E+04  d E =-.640718E-13
```

```
  FREE ENERGIE OF THE ION-ELECTRON SYSTEM (eV)
  ---------------------------------------------------
  free  energy   TOTEN  =     -1210.89098458 eV

  energy  without entropy=    -1210.89098458  energy(sigma->0) =    -1210.89098458
 POSITION                                       TOTAL-FORCE (eV/Angst)
 -----------------------------------------------------------------------------------
      4.47693      3.08980      2.65050        -0.005093     -0.006871      0.005745
     -1.09379      3.09492      2.67024        -0.004388     -0.007907      0.004424
      4.52593      8.66771      2.64238        -0.009305     -0.005265      0.006884
     -1.04478      8.67282      2.66212         0.002697     -0.005390     -0.010525
      2.74952     12.44865      3.54076        -0.011797     -0.006193     -0.037139
      8.32023     12.44354      3.52102        -0.011192     -0.009233     -0.030553
      2.70051      6.87074      3.54888        -0.015552     -0.000951     -0.043273
      8.27123      6.86563      3.52914        -0.009588     -0.015580     -0.018987
      0.29349      0.92130      1.08613         0.014698     -0.029170     -0.017232
      5.86421      0.91618      1.06639         0.003312     -0.002798      0.010267
      0.34249      6.49921      1.07801         0.014127      0.017045     -0.020751
      5.91321      6.49409      1.05827        -0.001276     -0.019690      0.001708
      3.31830     14.94075      7.09642         0.210629     -0.105270      0.157985
     -2.25242     14.94587      7.11616        -0.004363     -0.002280      0.001355
      3.26929      9.36285      7.10454         0.007573     -0.008659      0.003183
     -2.30143      9.36796      7.12428         0.001480     -0.004259      0.002408
      0.58075      4.73543      6.00696         0.002811     -0.000943     -0.013136
      6.15146      4.73031      5.98722         0.000553     -0.016060      0.016198
      0.62975     10.31334      5.99884         0.003312     -0.005131     -0.007143
      6.20047     10.30822      5.97910         0.001749     -0.001231      0.003944
      2.63320      4.20407      0.70895        -0.021550      0.018318      0.005552
      8.20392      4.19896      0.68922        -0.011471      0.005553      0.011225
      2.68221      9.78198      0.70084        -0.036352      0.015340      0.005389
      8.25292      9.77686      0.68110         0.023977      0.043109      0.028944
      5.33962      3.93777      3.50463         0.017071      0.013396      0.002542
     -0.23109      3.94289      3.52437         0.018730      0.011153      0.001486
      5.38863      9.51568      3.49652         0.011318      0.016819      0.005017
     -0.18209      9.52080      3.51626         0.024410      0.012550      0.000536
      2.42399      4.32581      4.02367        -0.005935      0.007407     -0.003074
      7.99470      4.32069      4.00393        -0.009947      0.011021      0.005133
      2.47299      9.90372      4.01556        -0.007572      0.006828     -0.001578
      8.04371      9.89860      3.99582        -0.008372      0.015237      0.010089
      5.26614      3.89124      0.16502        -0.007297     -0.023431      0.000372
     10.83685      3.88613      0.14528         0.007805     -0.013132      0.002646
      5.31514      9.46915      0.15690        -0.024281     -0.025899     -0.002495
     10.88586      9.46404      0.13716         0.313887      0.150702      0.130883
      2.45855     12.17973      6.11026         0.001108     -0.012194     -0.002764
     -3.11216     12.18484      6.13000        -0.003704     -0.000362      0.016696
      2.40955      6.60182      6.11838        -0.001843     -0.001176     -0.000980
     -3.16117      6.60693      6.13812        -0.002382     -0.006839      0.016077
      5.10454     13.04838      7.28575         0.170654     -0.133728     -0.131278
     -0.46618     13.05349      7.30549        -0.019025      0.006617      0.007674
      5.05553      7.47047      7.29387        -0.005531     -0.000939      0.004685
     -0.51518      7.47558      7.31360        -0.016858      0.007756      0.006784
      5.76046     12.18633      4.05130         0.006059     -0.011794      0.007994
      0.18974     12.19144      4.07104         0.002850     -0.009257      0.002322
      5.71146      6.60842      4.05942         0.008433     -0.017803      0.009220
      0.14074      6.61353      4.07916        -0.000140     -0.006450     -0.002065
      2.97362      1.60809      0.37560         0.001547     -0.008463      0.002626
      8.54433      1.60298      0.35586         0.016269      0.006206      0.002478
      3.02262      7.18600      0.36749        -0.002048     -0.005363      0.005622
      8.59334      7.18089      0.34775         0.162570      0.110386     -0.056744
      4.21477     14.09925      8.41923        -0.952032     -0.094947     -0.077620
     -1.37594     14.10439      8.43904         0.034929      0.022904     -0.006680
      4.14577      8.52136      8.42741        -0.020594      0.024867      0.000919
     -1.42495      8.52648      8.44715         0.012048      0.024409     -0.006551
      1.57122     11.27529      4.82025         0.008442      0.009460      0.011831
      7.14194     11.27017      4.80051         0.011798     -0.002073     -0.019671
      1.52222      5.69738      4.82837         0.008466     -0.004110      0.021277
      7.09293      5.69226      4.80863         0.012776      0.019887     -0.024579
      4.11093     13.78205      5.02413        -0.035461      0.023254     -0.023352
     -1.45978     13.78717      5.04387         0.008213      0.003251     -0.019961
      4.06193      8.20415      5.03224        -0.000267      0.001649     -0.015781
     -1.50879      8.20926      5.05198         0.000790     -0.001513     -0.015310
      1.52831      5.54267      8.20593         0.040221     -0.039041      0.013403
     -4.04241      5.54778      8.22567         0.042516      0.055511     -0.014045
      1.57731     11.12058      8.19781         0.020164      0.037888      0.014381
     -3.99341     11.12569      8.21755         0.020896     -0.022939      0.004880
      4.11541      5.52680      2.11250         0.013444     -0.000871      0.009186
      9.68613      5.52168      2.09277        -0.025690      0.005054      0.000626
      4.16441     11.10470      2.10439         0.013653     -0.000338      0.011720
      9.73513     11.09959      2.08465        -0.047658      0.002028      0.021262
      1.32828      2.68664      2.12156        -0.005838      0.001640      0.011761
      6.89900      2.68152      2.10182        -0.007788     -0.004881     -0.004027
      1.37729      8.26455      2.11344         0.022690     -0.014156      0.046779
      6.94801      8.25943      2.09370         0.031514      0.007330     -0.046822
 -----------------------------------------------------------------------------------
    total drift:                                0.002132      0.010211     -0.005843
```

## Frequencies at the wave vectors that the supercell holds, in THz

(0.500, 0.000, 0.500): 1.67 1.96 2.27 2.47 2.71 2.77 3.15 3.39 3.55 3.71 3.95 4.09 4.30 4.52 4.86 4.95 5.23 5.40 5.50 5.70 5.89 6.73 6.86 7.06 7.48 7.77 8.23 8.28 8.94 9.01 9.33 9.86 9.92 10.05 10.47 10.50 10.83 11.38 11.80 11.99 12.72 12.97 13.27 13.97 14.45 14.83 15.57 15.98 20.94 21.61 21.66 21.99 23.28 24.07 25.14 25.49 26.83

(0.000, 0.500, 0.500): 1.69 1.90 2.40 2.46 2.56 2.73 3.15 3.31 3.82 3.93 4.04 4.10 4.41 4.53 4.69 4.84 5.02 5.22 5.57 5.86 6.03 6.68 6.97 7.09 7.30 7.67 8.20 8.23 8.83 9.09 9.33 9.95 10.00 10.17 10.59 10.76 10.96 11.33 11.76 11.94 12.68 12.92 13.62 13.84 14.55 14.72 15.88 15.88 20.86 21.48 21.81 22.03 23.63 23.86 25.22 25.38 26.83

(0.500, 0.500, 0.000): 2.16 2.21 2.39 2.45 2.55 2.70 2.90 3.03 3.30 3.57 3.91 4.09 4.20 4.43 4.72 4.91 5.15 5.20 5.52 5.63 6.11 6.66 6.99 7.16 7.62 7.93 8.58 8.74 9.05 9.46 9.59 9.91 10.04 10.37 10.59 10.89 11.14 11.21 11.60 12.10 12.21 12.79 13.57 14.28 14.35 14.80 15.00 15.48 21.25 21.62 22.01 22.27 22.76 23.14 25.23 25.32 26.84

Further known sources of error: the phonons' missing dipole–dipole term.
